# Thermal conductivity of the lattice: Fe5Pd4O2F14, polymorph S4

The nominal charges in Fe5Pd4O2F14 are Fe +2, Pd +2, O -2 and F -1.

Thermal conductivity of the lattice of polymorph S4, from three-phonon and isotope scattering in the learned potential (phono3py, relaxation times, with the terms between branches)
| T (K) | Mean over directions (W/(m K)) | Share from coherence between branches |
| --- | --- | --- |
| 100 | 4.83 | 6% |
| 200 | 2.60 | 22% |
| 300 | 2.03 | 34% |
| 600 | 1.47 | 55% |
| 900 | 1.28 | 66% |

At 300 K, in W/(m K)
| Mean | Error bar | Along a | Along b | Along c | Mean with 30 nm grains |
| --- | --- | --- | --- | --- | --- |
| 2.0 | ±0.4 | 2.69 | 2.69 | 0.962 | 1.69 |

Sources of the error bar of S4, added in quadrature
| Source | Arithmetic | Change (W/(m K)) |
| --- | --- | --- |
| Mesh, carried on to an endless one | (2.025 − 1.964)/(∛(56/36) − 1) | 0.384 |
| Range of the constants | 1.874 − 1.964 | −0.090 |

The conductivity of S4 by mesh, at 300 K in W/(m K)
| Run | Wave vectors | Of those, on the line through Γ along the cell's longest repeat | Along that repeat | Along a | Along b | Along c | Mean | Largest share of the particle part in one mode and its images |
| --- | --- | --- | --- | --- | --- | --- | --- | --- |
| Main | 56 | 1 | 0.978 | 2.69 | 2.69 | 0.962 | 2.03 | 3% |
| Second run | 144 | 3 | 1.44 | 2.75 | 2.75 | 1.43 | 2.18 | 3% |

Diffusivity κ/C and effusivity √(κC) of S4, from the mean conductivity and the harmonic heat capacity
| T (K) | κ (W/(m K)) | C (MJ/(m³ K)) | Diffusivity (mm²/s) | Effusivity (W √s/(m² K)) |
| --- | --- | --- | --- | --- |
| 100 | 4.83 | 1.22 | 3.96 | 2420 |
| 300 | 2.03 | 2.43 | 0.832 | 2220 |
| 600 | 1.47 | 2.77 | 0.532 | 2020 |

The modes of S4 at 300 K, with medians weighted by the heat carried as particles
| Median frequency (THz) | Speed (km/s) | Lifetime (ps) | Mean free path (nm) |
| --- | --- | --- | --- |
| 1.8 | 1.68 | 4.9 | 7.7 |

Anharmonicity of S4
| T (K) | Width ÷ frequency, capped at 100%, mean by heat capacity | Heat capacity in overdamped modes | Anharmonic share of the rms force |
| --- | --- | --- | --- |
| 100 | 0.7% | 0.0% | 20% |
| 300 | 2.6% | 0.0% | 27% |
| 600 | 5.2% | 0.0% | 35% |

Limits and warnings
The bar is the mean's alone, and covers the mesh and the range of the third-order constants, but those constants weren't tested against DFT for S4. It doesn't cover the harmonic supercell's size, four-phonon scattering, the shift of frequencies with temperature or defects, which may matter more.

This is the lattice's part alone. If it is a metal, as in the DFT that relaxed it, the electrons carry heat too and scatter the phonons, and both are left out.
For these phonons DFT's structure of S4 was relaxed afresh in the learned potential, which changed it by −0.3% in volume and up to 0.84 Å in an atom's place. The phonons are those of the result, which can differ from the search's structure too.
The potential has no spins, so magnetic order, its heat capacity and its coupling to the lattice are left out.
No separate long-range electric term is added to the phonons, so the splitting of longitudinal from transverse optical modes is missing at Γ and rough near it.
The values are for a perfect crystal, and assume that the phase survives at each temperature.

Wall time and hardware
The test of anharmonicity, the third-order constants and phono3py's three runs, in the learned potential, for S4 (50 atoms in the cell): 888 s on one H100 and 20 CPU cores, both shared with up to five other calculations.



Relaxed in the learned potential, S4 has the same structure as S1 and S3, with no atom over 0.01 Å from its counterpart. So these
  values are that one structure's, and can't tell those polymorphs apart.